# A search for spin spirals for CuBr2: CuBPbBr7

Its self-consistent runs, the preliminary ones and those for corrections included. Energies and band edges depend on the program, functional, cutoff and k-points. A gap that is reported also takes in k-points off these meshes. Identical rows are listed once. This build of our DFT code has its own zero of energy, so its totals and levels can't be compared with an earlier build's, and its gaps can differ too
| Program | Functional | Cutoff (eV) | Cell | Å³/atom | k-points | Energy (eV) | Band edges on its mesh (eV) | Pressure (GPa) | Largest force (eV/Å) |
| --- | --- | --- | --- | --- | --- | --- | --- | --- | --- |
| Our DFT code | r2scan+rvv10 (spin) | 500 | Cu4Br8 | 25.284 | 101 | −22.43584 | −7.5705 −6.7992 | −0.371 | 0.0528 |
| Our DFT code | r2scan+rvv10 (spin) | 500 | Cu2Br4 | 25.284 | 104 | −11.17280 | −7.3154 −6.9546 | −0.134 | 0.0040 |
| Our DFT code | r2scan+rvv10 (spin) | 500 | Cu2Br4 | 25.284 | 181 | −11.15827 | −7.3393 −6.9502 | −0.205 | 0.0201 |
| Our DFT code | r2scan+rvv10 (spin) | 500 | Cu2Br4 | 25.284 | 112 | −11.18989 | −7.2852 −6.8673 | −0.203 | 0.0127 |
| Our DFT code | r2scan+rvv10 (spin) | 500 | Cu2Br4 | 25.284 | 112 | −11.18866 | −7.2669 −6.9110 | −0.201 | 0.0174 |
| Our DFT code | r2scan+rvv10 (spin) | 500 | Cu4Br8 | 25.284 | 55 | −22.31676 | −7.3130 −6.9309 | −0.205 | 0.0205 |
| Our DFT code | r2scan+rvv10 (spin) | 500 | Cu4Br8 | 25.284 | 100 | −22.43480 | −7.5437 −6.8044 | −0.369 | 0.0550 |
| Our DFT code | r2scan+rvv10 (spin) | 500 | Cu4Br8 | 25.284 | 55 | −22.34102 | −7.3075 −6.9884 | −0.124 | 0.0048 |
| Our DFT code | r2scan+rvv10 (spin) | 500 | Cu4Br8 | 25.284 | 101 | −22.43325 | −7.5283 −6.8189 | −0.367 | 0.0539 |
| Our DFT code | r2scan+rvv10 (spin) | 500 | Cu4Br8 | 25.284 | 91 | −22.43247 | −7.5091 −6.7970 | −0.366 | 0.0538 |
| Our DFT code | r2scan+rvv10 (spin) | 500 | Cu4Br8 | 25.284 | 101 | −22.34347 | −7.2633 −6.9995 | −0.124 | 0.0049 |
| Our DFT code | r2scan+rvv10 (spin) | 500 | Cu2Br4 | 25.284 | 104 | −11.17174 | −7.2570 −6.9659 | −0.124 | 0.0049 |
| Our DFT code | r2scan+rvv10 (spin) | 500 | Cu2Br4 | 25.284 | 181 | −11.17173 | −7.2633 −6.9946 | −0.124 | 0.0049 |
| Our DFT code | r2scan+rvv10 (spin) | 500 | Cu2Br4 | 25.284 | 112 | −11.17173 | −7.2559 −6.9912 | −0.124 | 0.0049 |
| Our DFT code | r2scan+rvv10 (spin) | 500 | Cu4Br8 | 25.284 | 55 | −22.34347 | −7.2559 −6.9961 | −0.124 | 0.0049 |
| Our DFT code | r2scan+rvv10 (spin) | 500 | Cu4Br8 | 25.284 | 100 | −22.34347 | −7.2746 −6.9914 | −0.124 | 0.0049 |
| Our DFT code | r2scan+rvv10 (spin) | 500 | Cu4Br8 | 25.284 | 55 | −22.34347 | −7.2585 −7.0006 | −0.124 | 0.0049 |
| Our DFT code | r2scan+rvv10 (spin) | 500 | Cu4Br8 | 25.284 | 101 | −22.34347 | −7.2633 −6.9957 | −0.124 | 0.0049 |
| Our DFT code | r2scan+rvv10 (spin) | 500 | Cu4Br8 | 25.284 | 91 | −22.34347 | −7.2633 −6.9946 | −0.124 | 0.0049 |
| Our DFT code | r2scan+rvv10 (spin) | 500 | Cu3Br6 | 25.284 | 77 | −16.78130 | −7.3517 −6.9504 | −0.275 | 0.0284 |
| Our DFT code | r2scan+rvv10 (spin) | 500 | Cu4Br8 | 25.284 | 91 | −22.43592 | −7.5703 −6.7931 | −0.372 | 0.0529 |
| Our DFT code | r2scan+rvv10 (spin) | 500 | Cu2Br4 | 25.284 | 196 | −11.14795 | −7.3295 −7.0428 | −0.163 | 0.0103 |
| Our DFT code | r2scan+rvv10 (spin) | 500 | Cu4Br8 | 25.284 | 98 | −22.43584 | −7.5746 −6.7978 | −0.371 | 0.0527 |
| Our DFT code | r2scan+rvv10 (spin) | 500 | Cu4Br8 | 25.284 | 56 | −22.37895 | −7.2862 −6.8853 | −0.202 | 0.0171 |
| Our DFT code | r2scan+rvv10 (spin) | 500 | Cu4Br8 | 25.284 | 114 | −22.44943 | −7.5720 −6.7570 | −0.399 | 0.0486 |
| Our DFT code | r2scan+rvv10 (spin) | 500 | Cu4Br8 | 25.284 | 113 | −22.43585 | −7.5752 −6.7986 | −0.371 | 0.0528 |
| Our DFT code | r2scan+rvv10 (spin) | 500 | Cu8Br16 | 25.284 | 40 | −44.83911 | −7.4915 −6.8522 | −0.338 | 0.0492 |
| Our DFT code | r2scan+rvv10 (spin) | 500 | Cu4Br8 | 25.284 | 98 | −22.43584 | −7.5749 −6.7978 | −0.371 | 0.0528 |
| Our DFT code | r2scan+rvv10 (spin) | 500 | Cu4Br8 | 25.284 | 121 | −22.41966 | −7.4982 −6.8497 | −0.338 | 0.0489 |
| Our DFT code | r2scan+rvv10 (spin) | 500 | Cu4Br8 | 25.284 | 121 | −22.43584 | −7.5622 −6.7993 | −0.371 | 0.0528 |
| Our DFT code | r2scan+rvv10 (non-collinear) | 500 | Cu4Br8 | 25.284 | 114 | −22.44972 | −7.5137 −6.7789 |  |  |
| Our DFT code | r2scan+rvv10 (spin) | 500 | Cu8Br16 | 25.284 | 33 | −44.89890 | −7.5612 −6.7594 | −0.399 | 0.0489 |
| Our DFT code | r2scan+rvv10 (non-collinear) | 500 | Cu3Br6 | 25.284 | 77 | −16.78309 | −7.3687 −6.9549 |  |  |
| Our DFT code | r2scan+rvv10 (spin) | 500 | Cu3Br6 | 25.284 | 162 | −16.79765 | −7.4396 −6.8394 | −0.321 | 0.0335 |
| Our DFT code | r2scan+rvv10 (spin) | 500 | Cu4Br8 | 25.284 | 122 | −22.43585 | −7.5687 −6.7985 | −0.371 | 0.0528 |
